# A molecule's splitting by DFT for F1-1: Ti2Si3Se9O

Its self-consistent runs, the preliminary ones and those for corrections included. Energies and band edges depend on the cutoff and k-points, and different programs and functionals share no zero. A gap that is reported also takes in k-points off these meshes
| Program | Functional | Cutoff (eV) | Cell | Å³/atom | k-points | Energy (eV) | Band edges on its mesh (eV) | Pressure (GPa) | Largest force (eV/Å) |
| --- | --- | --- | --- | --- | --- | --- | --- | --- | --- |
| Our DFT code | r2scan | 500 | Ti4Si6O2Se18 | 23.927 | 9 | −113620.31851 | 6.9297 6.9892 | 0.534 | 0.0680 |
| Our DFT code | r2scan | 500 | Ti4Si6O2Se18 | 23.927 | 30 | −113620.31973 | 6.9360 6.9748 | 0.634 | 0.0014 |
| Our DFT code | r2scan | 500 | Ti4Si6O2Se18 | 23.927 | 48 | −113620.31988 | 6.9406 6.9706 | 0.633 | 0.0030 |
| Our DFT code | r2scan | 500 | Se18Si6O2Ti4 | 72.873 | 12 | −113619.91600 | −1.2537 −1.0401 | 0.043 | 0.2108 |
| Our DFT code | r2scan | 500 | Se18Si6O2Ti4 | 72.873 | 12 | −113619.91832 |  | 0.026 | 0.2351 |
| Our DFT code | r2scan | 500 | Se18Si6O2Ti4 | 72.873 | 12 | −113619.91914 |  | 0.040 | 0.1641 |
| Our DFT code | r2scan | 500 | H2 | 975.000 | 1 | −31.89127 | −10.8019 0.0807 | 0.000 | 0.0089 |
| Our DFT code | r2scan | 500 | Se36Si12O4Ti8H2 | 70.523 | 3 | −227269.98704 |  | 0.103 | 0.6056 |
| Our DFT code | r2scan | 500 | Se36Si12O4Ti8 | 72.873 | 3 | −227239.82679 |  | 0.027 | 0.2365 |
| Our DFT code | r2scan | 500 | Se36Si12O4Ti8H2 | 70.523 | 3 | −227269.96397 | −0.7997 −0.7449 | 0.093 | 0.6295 |
| Our DFT code | r2scan | 500 | Se36Si12O4Ti8H2 | 70.523 | 3 | −227270.32126 |  | 0.032 | 0.7140 |
| Our DFT code | r2scan | 500 | Se36Si12O4Ti8H2 | 70.523 | 3 | −227269.65942 | −1.0787 −1.0186 | 0.003 | 0.6513 |
| Our DFT code | r2scan | 500 | Se36Si12O4Ti8H2 | 70.523 | 3 | −227270.29175 |  | 0.048 | 0.2519 |
| Our DFT code | r2scan | 500 | Se36Si12O4Ti8H2 | 70.523 | 3 | −227270.28750 |  | 0.047 | 0.3077 |
| Our DFT code | r2scan | 500 | Se36Si12O4Ti8H2 | 70.523 | 3 | −227270.29670 |  | 0.049 | 0.3359 |
| Our DFT code | r2scan | 500 | Se36Si12O4Ti8H2 | 70.523 | 3 | −227270.35594 |  | 0.066 | 0.9513 |
| Our DFT code | r2scan | 500 | Se36Si12O4Ti8H2 | 70.523 | 3 | −227271.73107 | −1.2395 −1.0285 | 0.023 | 0.2368 |
| Our DFT code | r2scan | 500 | Se36Si12O4Ti8H2 | 70.523 | 3 | −227271.72928 | −1.2396 −1.0287 | 0.023 | 0.2368 |
| Our DFT code | r2scan | 500 | Se36Si12O4Ti8H2 | 70.523 | 3 | −227271.72368 | −1.2396 −1.0288 | 0.024 | 0.2368 |
| Our DFT code | r2scan | 500 | Se36Si12O4Ti8H2 | 70.523 | 3 | −227271.72309 | −1.2401 −1.0280 | 0.027 | 0.2464 |
| Our DFT code | r2scan | 500 | Se36Si12O4Ti8H2 | 70.523 | 3 | −227271.71368 | −1.2387 −1.0262 | 0.033 | 0.2548 |
| Our DFT code | r2scan | 500 | Se36Si12O4Ti8H2 | 70.523 | 3 | −227271.71374 | −1.2384 −1.0271 | 0.028 | 0.2465 |
| Our DFT code | r2scan | 500 | Se36Si12O4Ti8H2 | 70.523 | 3 | −227271.71457 | −1.2378 −1.0275 | 0.032 | 0.2375 |
| Our DFT code | r2scan | 500 | Se36Si12O4Ti8H2 | 70.523 | 3 | −227271.69624 | −1.2324 −1.0238 | 0.034 | 0.2522 |
| Our DFT code | r2scan | 500 | Se36Si12O4Ti8H2 | 70.523 | 3 | −227271.13037 |  | 0.042 | 0.5108 |
| Our DFT code | r2scan | 500 | Se36Si12O4Ti8H2 | 70.523 | 8 | −227270.30893 |  | 0.047 | 0.3380 |
| Our DFT code | r2scan | 500 | Se36Si12O4Ti8 | 72.873 | 8 | −227239.83672 |  | 0.026 | 0.2349 |
| Our DFT code | r2scan | 500 | Se36Si12O4Ti8H2 | 70.523 | 8 | −227271.13352 |  | 0.041 | 0.5076 |

Further known sources of error: the slab's atoms that were held still.
